# A pull to the peak of the stress for S2: Ce3Sc5Al8O24

Its self-consistent runs, the preliminary ones and those for corrections included. Energies and band edges depend on the program, functional, cutoff and k-points. A gap that is reported also takes in k-points off these meshes
| Program | Functional | Cutoff (eV) | Cell | Å³/atom | k-points | Energy (eV) | Band edges on its mesh (eV) | Pressure (GPa) | Largest force (eV/Å) |
| --- | --- | --- | --- | --- | --- | --- | --- | --- | --- |
| Our DFT code | r2scan+rvv10 (spin) | 500 | Ce3Sc5Al8O24 | 9.856 | 16 | −48500.80737 | 13.8370 14.4789 | 0.171 | 0.1497 |
| Our DFT code | r2scan+rvv10 (spin) | 500 | Ce3Sc5Al8O24 | 9.863 | 26 | −48500.88776 | 13.8566 14.4802 | −0.002 | 0.0082 |
| Our DFT code | r2scan+rvv10 (spin) | 500 | Ce3Sc5Al8O24 | 9.863 | 52 | −48500.81403 | 13.8580 14.5108 | 0.015 | 0.1363 |
| Our DFT code | r2scan+rvv10 (spin) | 500 | Ce3Sc5Al8O24 | 9.863 | 51 | −48500.80635 | 13.8682 14.4771 | 0.060 | 0.1692 |
| Our DFT code | r2scan+rvv10 (spin) | 500 | Ce3Sc5Al8O24 | 9.863 | 51 | −48500.88768 | 13.8566 14.4810 | −0.002 | 0.0082 |
| Our DFT code | r2scan+rvv10 (spin) | 500 | Ce3Sc5Al8O24 | 9.906 | 51 | −48500.80024 | 13.7733 14.3820 | −0.689 | 0.0009 |
| Our DFT code | r2scan+rvv10 (spin) | 500 | Ce3Sc5Al8O24 | 10.005 | 51 | −48500.73398 | 13.5679 14.2341 | −2.943 | 0.0006 |
| Our DFT code | r2scan+rvv10 (spin) | 500 | Ce3Sc5Al8O24 | 10.005 | 51 | −48500.79319 | 13.5851 14.2145 | −2.874 | 0.0011 |
| Our DFT code | r2scan+rvv10 (spin) | 500 | Ce3Sc5Al8O24 | 9.906 | 51 | −48500.81244 | 13.7684 14.3730 | −0.677 | 0.0005 |
| Our DFT code | r2scan+rvv10 (spin) | 500 | Ce3Sc5Al8O24 | 9.906 | 51 | −48500.74101 | 13.7889 14.3940 | −0.625 | 0.0009 |
| Our DFT code | r2scan+rvv10 (spin) | 500 | Ce3Sc5Al8O24 | 9.906 | 51 | −48500.80620 | 13.7682 14.3843 | −0.693 | 0.0014 |
| Our DFT code | r2scan+rvv10 (spin) | 500 | Ce3Sc5Al8O24 | 9.910 | 51 | −48500.84037 | 13.7613 14.3753 | −0.821 | 0.0003 |
| Our DFT code | r2scan+rvv10 (spin) | 500 | Ce3Sc5Al8O24 | 9.908 | 51 | −48500.84057 | 13.7648 14.3786 | −0.776 | 0.0021 |
| Our DFT code | r2scan+rvv10 (spin) | 500 | Ce3Sc5Al8O24 | 9.907 | 51 | −48500.84059 | 13.7681 14.3815 | −0.736 | 0.0016 |
| Our DFT code | r2scan+rvv10 (spin) | 500 | Ce3Sc5Al8O24 | 10.032 | 51 | −48500.47125 | 13.5548 14.0799 | −2.291 | 0.0014 |
| Our DFT code | r2scan+rvv10 (spin) | 500 | Ce3Sc5Al8O24 | 10.042 | 51 | −48500.43208 | 13.5315 14.0971 | −2.436 | 0.0007 |
| Our DFT code | r2scan+rvv10 (spin) | 500 | Ce3Sc5Al8O24 | 10.044 | 51 | −48500.42810 | 13.5220 14.0861 | −2.560 | 0.0016 |
| Our DFT code | r2scan+rvv10 (spin) | 500 | Ce3Sc5Al8O24 | 10.046 | 51 | −48500.46804 | 13.5293 14.0558 | −2.605 | 0.0015 |
| Our DFT code | r2scan+rvv10 (spin) | 500 | Ce3Sc5Al8O24 | 10.040 | 51 | −48500.47211 | 13.5420 14.0673 | −2.469 | 0.0010 |
| Our DFT code | r2scan+rvv10 (spin) | 500 | Ce3Sc5Al8O24 | 10.042 | 51 | −48500.47312 | 13.5389 14.0650 | −2.521 | 0.0024 |
| Our DFT code | r2scan+rvv10 (spin) | 500 | Ce3Sc5Al8O24 | 10.211 | 51 | −48499.63117 |  | −2.446 | 0.0055 |
| Our DFT code | r2scan+rvv10 (spin) | 500 | Ce3Sc5Al8O24 | 10.256 | 51 | −48499.64076 |  | −3.333 | 0.0102 |
| Our DFT code | r2scan+rvv10 (spin) | 500 | Ce3Sc5Al8O24 | 10.458 | 51 | −48498.61350 |  |  | 0.2577 |
| Our DFT code | r2scan+rvv10 (spin) | 500 | Ce3Sc5Al8O24 | 10.458 | 51 | −48498.66427 |  | −3.752 | 0.0074 |
| Our DFT code | r2scan+rvv10 (spin) | 500 | Ce3Sc5Al8O24 | 10.450 | 51 | −48498.66777 |  | −3.601 | 0.0055 |
| Our DFT code | r2scan+rvv10 (spin) | 500 | Ce3Sc5Al8O24 | 10.448 | 51 | −48498.66792 |  | −3.578 | 0.0046 |
| Our DFT code | r2scan+rvv10 (spin) | 500 | Ce3Sc5Al8O24 | 10.629 | 51 | −48497.66699 |  | −3.518 | 0.0065 |
| Our DFT code | r2scan+rvv10 (spin) | 500 | Ce3Sc5Al8O24 | 10.644 | 51 | −48497.66859 |  | −3.779 | 0.0085 |
| Our DFT code | r2scan+rvv10 (spin) | 500 | Ce3Sc5Al8O24 | 10.828 | 51 | −48496.55984 | 11.8390 12.2549 | −4.391 | 0.0106 |
| Our DFT code | r2scan+rvv10 (spin) | 500 | Ce3Sc5Al8O24 | 10.826 | 51 | −48496.56090 | 11.8398 12.2611 | −4.372 | 0.0087 |
| Our DFT code | r2scan+rvv10 (spin) | 500 | Ce3Sc5Al8O24 | 10.998 | 51 | −48495.42329 | 11.5005 11.8987 | −4.368 | 0.0034 |
| Our DFT code | r2scan+rvv10 (spin) | 500 | Ce3Sc5Al8O24 | 10.986 | 51 | −48495.42447 | 11.5189 11.9144 | −4.202 | 0.0093 |
| Our DFT code | r2scan+rvv10 (spin) | 500 | Ce3Sc5Al8O24 | 10.736 | 51 | −48497.13241 | 12.0714 12.4637 | −4.072 | 0.0074 |
| Our DFT code | r2scan+rvv10 (spin) | 500 | Ce3Sc5Al8O24 | 10.907 | 51 | −48495.98221 | 11.6736 12.0720 | −4.315 | 0.0114 |
| Our DFT code | r2scan+rvv10 (spin) | 500 | Ce3Sc5Al8O24 | 10.903 | 51 | −48495.98266 | 11.6826 12.0779 | −4.250 | 0.0072 |
| Our DFT code | r2scan+rvv10 (spin) | 500 | Ce3Sc5Al8O24 | 10.782 | 51 | −48496.85050 | 11.9489 12.3645 | −4.240 | 0.0045 |
